# Phonons of K2SeBr6 in DFT: KSe5Br3N4O3

Calculated with VASP (r²SCAN+rVV10) and phonopy.

## The displacements

| Run | Atom | Displacement (Å) | Energy above the undisplaced cell (meV) | Restoring force over displacement (eV/Å²) | Electronic steps |
| --- | --- | --- | --- | --- | --- |
| 1 | K 1 | −0.0141 −0.0142 −0.0000 | 0.15 | 0.929 | 18 |
| 2 | K 1 | −0.0141 0.0142 −0.0000 | 0.33 | 1.549 | 17 |
| 3 | K 1 | −0.0002 0.0000 −0.0200 | 0.27 | 1.291 | 19 |
| 4 | Se 9 | −0.0141 −0.0142 −0.0000 | 2.04 | 10.216 | 20 |
| 5 | Se 9 | −0.0141 0.0142 −0.0000 | 2.05 | 10.288 | 16 |
| 6 | Se 9 | −0.0002 0.0000 −0.0200 | 2.09 | 10.450 | 16 |
| 7 | Br 13 | −0.0141 −0.0142 −0.0000 | 0.34 | 1.803 | 17 |
| 8 | Br 13 | −0.0141 0.0142 −0.0000 | 0.41 | 1.893 | 17 |
| 9 | Br 13 | −0.0002 0.0000 −0.0200 | 1.32 | 6.202 | 18 |
| 10 | Br 17 | −0.0141 −0.0142 −0.0000 | 1.33 | 6.048 | 19 |
| 11 | Br 17 | −0.0141 0.0142 −0.0000 | 0.41 | 1.941 | 18 |
| 12 | Br 17 | −0.0002 0.0000 −0.0200 | 0.38 | 1.945 | 19 |
| 13 | Br 25 | −0.0141 −0.0142 −0.0000 | 0.37 | 1.921 | 18 |
| 14 | Br 25 | −0.0141 0.0142 −0.0000 | 1.33 | 6.060 | 19 |
| 15 | Br 25 | −0.0002 0.0000 −0.0200 | 0.39 | 1.923 | 19 |
| 16 | K 1 | 0.0141 0.0142 0.0000 | 0.20 | 0.861 | 18 |
| 17 | K 1 | 0.0141 −0.0142 0.0000 | 0.29 | 1.555 | 16 |
| 18 | K 1 | 0.0002 0.0000 0.0200 | 0.24 | 1.291 | 22 |
| 19 | Br 13 | 0.0141 0.0142 0.0000 | 0.35 | 1.667 | 17 |
| 20 | Br 13 | 0.0141 −0.0142 0.0000 | 0.36 | 1.976 | 16 |
| 21 | Br 13 | 0.0002 0.0000 0.0200 | 1.08 | 5.816 | 18 |
| 22 | Br 17 | 0.0141 0.0142 0.0000 | 1.03 | 5.715 | 18 |
| 23 | Br 17 | 0.0141 −0.0142 0.0000 | 0.39 | 2.070 | 16 |
| 24 | Br 17 | 0.0002 0.0000 0.0200 | 0.38 | 1.899 | 19 |
| 25 | Br 25 | 0.0141 0.0142 0.0000 | 0.39 | 1.866 | 17 |
| 26 | Br 25 | 0.0141 −0.0142 0.0000 | 1.03 | 5.713 | 17 |
| 27 | Br 25 | 0.0002 0.0000 0.0200 | 0.37 | 1.848 | 18 |
| 28 | Se 9 | 0.0141 0.0142 0.0000 | 2.04 | 10.214 | 15 |
| 29 | Se 9 | 0.0141 −0.0142 0.0000 | 2.06 | 10.282 | 21 |
| 30 | Se 9 | 0.0002 0.0000 0.0200 | 2.09 | 10.445 | 18 |

## The run that the report quotes

```
DAV:  10    -0.472246255060E+03   -0.69447E-03   -0.69326E-03  4128   0.225E-01    0.496E-01
DAV:  11    -0.472245874513E+03    0.38055E-03   -0.10756E-03  3224   0.106E-01    0.106E-01
DAV:  12    -0.472245871989E+03    0.25234E-05   -0.16006E-04  3952   0.312E-02    0.462E-02
DAV:  13    -0.472245886515E+03   -0.14526E-04   -0.83212E-06  2944   0.955E-03    0.721E-02
DAV:  14    -0.472245852426E+03    0.34089E-04   -0.20624E-05  3016   0.138E-02    0.787E-03
DAV:  15    -0.472245851160E+03    0.12667E-05   -0.44636E-06  2504   0.654E-03    0.434E-03
DAV:  16    -0.472245851273E+03   -0.11337E-06   -0.49609E-07  1816   0.480E-03
   1 F= -.47224585E+03 E0= -.47224585E+03  d E =-.604464E-29
```

```
  FREE ENERGIE OF THE ION-ELECTRON SYSTEM (eV)
  ---------------------------------------------------
  free  energy   TOTEN  =      -472.24585127 eV

  energy  without entropy=     -472.24585127  energy(sigma->0) =     -472.24585127
 POSITION                                       TOTAL-FORCE (eV/Angst)
 -----------------------------------------------------------------------------------
     -7.43149      3.30613     -7.85978        -0.001206     -0.006264      0.000336
     -7.43149     -4.00991     -7.85978        -0.001107      0.007040      0.000276
     -3.58694     -0.35189     -7.82222        -0.005398     -0.002218     -0.002309
    -10.84813     -0.35189     -7.82493         0.008208     -0.003121      0.000188
     -7.17532     -3.30613     -2.59759        -0.000300     -0.003030     -0.001434
     -7.17532      4.00991     -2.59759        -0.000159      0.010148     -0.001421
    -11.01988      0.35189     -2.63515        -0.006173      0.001091     -0.000682
     -3.75868      0.35189     -2.63244         0.007131      0.000248      0.001796
     -0.04238      0.00000     -5.24598         0.002175     -0.002220      0.208985
     -7.30341      0.00000     -5.22869         0.001256     -0.000779      0.001611
     -3.63060     -3.65802     -0.00135        -0.002689     -0.000084      0.002883
     -3.63060      3.65802     -0.00135         0.000942     -0.002788      0.002861
     -7.67618      0.03026     -2.67406         0.000538     -0.001646      0.004272
     -0.41499      0.03026     -2.67135         0.005954     -0.003762     -0.057751
     -6.93063     -0.03026     -7.78331        -0.000272      0.001814     -0.005612
    -14.19183     -0.03026     -7.78602         0.006021     -0.000426     -0.074267
     -8.91029      5.18044    -10.14813         0.007015      0.003944      0.001483
     -8.91029     -2.13560    -10.14813         0.006173      0.004145      0.000744
     -4.08780     -3.68828     -7.89869        -0.000841      0.000563      0.003842
     -4.08780      3.62776     -7.89869        -0.000961      0.003562      0.004349
     -5.69653     -5.18044     -0.30924        -0.004644     -0.003795      0.001358
     -5.69653      2.13560     -0.30924        -0.005380     -0.003495      0.000680
     -5.23748     -1.52242     -4.92080         0.005527     -0.003329     -0.000368
    -12.49867     -1.52242     -4.92350         0.002175     -0.001118     -0.021117
     -9.47482      1.56770    -10.22901         0.004142     -0.006115      0.000968
     -2.21363      1.56770    -10.22630         0.002729     -0.003990      0.002303
     -8.80480      5.22572     -5.45570        -0.005801     -0.007921     -0.020946
     -8.80480     -2.09032     -5.45570        -0.003603     -0.005251     -0.001020
     -5.13199     -1.56770     -0.22836        -0.003849      0.004808      0.000326
    -12.39319     -1.56770     -0.23107        -0.005305      0.006943      0.001659
     -5.80201     -5.22572     -5.00167         0.002288      0.003131     -0.020309
     -5.80201      2.09032     -5.00167         0.004377      0.005639     -0.000386
     -9.36934      1.52242     -5.53657        -0.006024      0.004337     -0.000428
     -2.10814      1.52242     -5.53387        -0.009588      0.006711     -0.021174
    -10.51902      3.68828     -2.55868        -0.001611     -0.002863     -0.006117
    -10.51902     -3.62776     -2.55868        -0.001743      0.000092     -0.005576
 -----------------------------------------------------------------------------------
    total drift:                                0.000087      0.000481     -0.000031
```

## Frequencies at the wave vectors that the supercell holds, in THz

(0.500, 0.500, 0.000): 0.72 0.72 0.80 0.80 1.06 1.06 1.16 1.16 1.37 1.37 1.59 1.59 1.69 1.69 1.92 1.92 2.16 2.16 2.19 2.19 2.50 2.50 2.54 2.54 2.87 2.87 2.96 2.96 3.01 3.01 3.07 3.07 3.17 3.17 3.22 3.22 3.26 3.26 3.50 3.50 3.74 3.74 4.49 4.49 4.71 4.71 5.09 5.09 6.32 6.32 6.45 6.45 6.55 6.55

Further known sources of error: the phonons' missing dipole–dipole term.
